# Charges and bonding: CrGaPRu3O9, polymorph S32

The nominal charges in CrGaPRu3O9 are Cr +3, Ga +3, P +3, Ru +3 and O -2.

Charges and bonding of CrGaPRu3O9 in polymorph S32
Structure: S32 (P-1), 30 atoms
Spins at the start: parallel, as relaxed; U − J: Cr 2.3 eV, Ru 1.2 eV, as calculated in VASP for this composition (for Cr chosen within the range tried to match HSE06's moment; for Ru chosen within the range tried to match half of HSE06's gap)
Moments at the end in S32 (P-1), which didn't keep to the start (μB; no other start was run): Cr +2.35, +2.35; Ru -0.56, -0.56
Method: Bader basins of the density in r²SCAN+U with rVV10, by critic2

Bader charges (e) and basin volumes (Å³), as each element's mean (± is the change with lighter settings, and at least 0.01)
Cr: +1.93 ± 0.01, nominal charge +3, volume 7.4
Ga: +1.94 ± 0.01, nominal charge +3, volume 7.5
P: +2.53 ± 0.01, nominal charge +3, volume 6.8
Ru: +1.45 ± 0.01, nominal charge +3, volume 12.1, sites from +1.39 to +1.49
O: -1.19 ± 0.01, nominal charge -2, volume 10.4, sites from -1.46 to -0.95
Nominal charges are assumed with the formula, for every polymorph alike, and need not be this structure's oxidation states

Hirshfeld charges (e), as each element's mean
Cr +0.58, Ga +0.43, P +0.30, Ru +0.41, O -0.28

Least density on the line between neighbours (e/Å³), as a mean, with their mean distance and the ELF there
P–O: 1.32 at 1.60 Å, ELF 0.79
P–Ru: 0.82 at 2.24 Å, ELF 0.44
Ru–O: 0.66 at 2.07 Å, ELF 0.17
Cr–O: 0.62 at 1.96 Å, ELF 0.14
Ga–O: 0.56 at 2.03 Å, ELF 0.21
Ru–Ru: 0.42 at 2.63 Å, ELF 0.32

Range of the smooth density's electrostatic energy at the nuclei, among each element's sites (eV; not core levels: no exchange, correlation or one-centre terms)
Cr 0.00, Ga 0.00, P 0.00, Ru 0.19, O 1.78

Moments of 0.1 μB or more, in spheres (radii Cr 0.85 Å, Ru 0.87 Å; the spin outside is missed, so projected moments can be larger)
Cr +2.35, +2.35; Ru -0.56, -0.56

Wall time and hardware
r²SCAN+rVV10+U, self-consistent (for the charges), in VASP at 600 eV, 30 atoms of S32 (P-1), 14 k-points, 166 bands: 1043 s on 16 CPU cores (Intel(R) Xeon(R) Processor)
r²SCAN+rVV10+U, ELF of converged orbitals (for the charges), in VASP at 600 eV, 30 atoms of S32 (P-1), 14 k-points, 168 bands: 12 s on 16 CPU cores (Intel(R) Xeon(R) Processor)
r²SCAN+U, self-consistent (for the charges' error bars), in VASP at 500 eV, 30 atoms of S32 (P-1), 4 k-points, 165 bands: 157 s on 16 CPU cores (AMD EPYC)
HSE06, self-consistent from converged r²SCAN+U orbitals (for the charges' error bars; the 2 passes that it took to settle the electrons), in VASP at 500 eV, 30 atoms of S32 (P-1), 4 k-points, 152 bands: 6900 s on 16 CPU cores (AMD EPYC)
Bader basins in critic2, 30 atoms of S32 (P-1), grid 96×120×150: 5.5 s with 16 CPU threads (Intel(R) Xeon(R) Processor)
Hirshfeld charges in critic2, 30 atoms of S32 (P-1), grid 96×120×150: 18.7 s with 16 CPU threads (Intel(R) Xeon(R) Processor)
